# A swap for S17: In2Ni3Si3

Its self-consistent runs, the preliminary ones and those for corrections included. Energies and band edges depend on the program, functional, cutoff and k-points. Identical rows are listed once. This build of our DFT code has its own zero of energy, so its totals and levels can't be compared with an earlier build's, and its gaps can differ too
| Program | Functional | Cutoff (eV) | Cell | Å³/atom | k-points | Energy (eV) | Pressure (GPa) | Largest force (eV/Å) |
| --- | --- | --- | --- | --- | --- | --- | --- | --- |
| Our DFT code | r2scan+rvv10 | 500 | Ni6In4Si6 | 15.600 | 15 | −83.73801 | 0.117 | 0.0563 |
| Our DFT code | r2scan+rvv10 | 500 | Ni6In4Si6 | 15.629 | 50 | −83.76585 | −0.014 | 0.0067 |
| Our DFT code | r2scan+rvv10 | 500 | Ni6In4Si6 | 15.629 | 112 | −83.74737 | −0.008 | 0.0421 |
| Our DFT code | r2scan+rvv10 | 500 | Ni36Si36In24 | 15.629 | 6 | −501.87512 | 0.141 | 0.0097 |
| Our DFT code | r2scan+rvv10 (spin) | 500 | Ni36Si36In24 | 15.629 | 6 | −501.87512 | 0.141 | 0.0097 |
| Our DFT code | r2scan+rvv10 | 500 | Ni36Si36In24 | 15.629 | 6 | −501.47627 | 0.077 | 0.0110 |
| Our DFT code | r2scan+rvv10 (spin) | 500 | Ni36Si36In24 | 15.629 | 6 | −501.47627 | 0.077 | 0.0110 |
| Our DFT code | r2scan+rvv10 | 500 | Ni36Si36In24 | 15.629 | 7 | −501.40603 | 0.178 | 0.0168 |
| Our DFT code | r2scan+rvv10 (spin) | 500 | Ni36Si36In24 | 15.629 | 7 | −501.40603 | 0.178 | 0.0167 |
| Our DFT code | r2scan+rvv10 | 500 | Ni6In4Si6 | 15.629 | 170 | −83.75954 | −0.012 | 0.0280 |
| Our DFT code | r2scan+rvv10 | 500 | Ni6In4Si6 | 15.629 | 60 | −83.74425 |  |  |
| Our DFT code | r2scan+rvv10 | 500 | Ni6In4Si6 | 15.629 | 28 | −83.76402 | −0.001 | 0.0373 |
| Our DFT code | r2scan+rvv10 | 500 | Ni36Si36In24 | 15.629 | 35 | −501.85280 | 0.134 | 0.0607 |
| Our DFT code | r2scan+rvv10 | 500 | Ni36In24Si36 | 15.629 | 6 | −502.59072 | 0.013 | 0.0053 |
